# Phonons of VF4 in DFT: MnV3Pd2F21

Calculated with VASP (r²SCAN+rVV10) and phonopy.

## The displacements

| Run | Atom | Displacement (Å) | Energy above the undisplaced cell (meV) | Restoring force over displacement (eV/Å²) | Electronic steps |
| --- | --- | --- | --- | --- | --- |
| 1 | V 1 | −0.0200 0.0000 −0.0001 | 11.13 | 45.244 | 27 |
| 2 | V 1 | −0.0095 0.0000 0.0176 | 6.57 | 22.345 | 24 |
| 3 | V 1 | 0.0094 0.0177 0.0001 | 6.37 | 21.377 | 24 |
| 4 | F 17 | −0.0200 0.0000 −0.0001 | 6.70 | 23.230 | 24 |
| 5 | F 17 | −0.0095 0.0000 0.0176 | 2.68 | 2.665 | 25 |
| 6 | F 17 | 0.0094 0.0177 0.0001 | 5.24 | 15.636 | 24 |
| 7 | F 49 | −0.0200 0.0000 −0.0001 | 3.25 | 6.343 | 24 |
| 8 | F 49 | −0.0095 0.0000 0.0176 | 4.27 | 11.937 | 24 |
| 9 | F 49 | 0.0094 0.0177 0.0001 | 4.91 | 13.783 | 24 |
| 10 | F 17 | 0.0200 0.0000 0.0001 | 6.42 | 21.404 | 24 |
| 11 | F 17 | 0.0095 0.0000 −0.0176 | 2.59 | 2.769 | 24 |
| 12 | F 17 | −0.0094 −0.0177 −0.0001 | 5.39 | 16.500 | 24 |
| 13 | F 49 | 0.0200 0.0000 0.0001 | 3.50 | 6.439 | 24 |
| 14 | F 49 | 0.0095 0.0000 −0.0176 | 4.59 | 11.376 | 24 |
| 15 | F 49 | −0.0094 −0.0177 −0.0001 | 4.64 | 12.956 | 25 |
| 16 | V 1 | 0.0200 0.0000 0.0001 | 11.19 | 45.389 | 24 |
| 17 | V 1 | 0.0095 0.0000 −0.0176 | 6.56 | 22.297 | 24 |
| 18 | V 1 | −0.0094 −0.0177 −0.0001 | 6.40 | 21.406 | 24 |

## The run that the report quotes

```
DAV:  18    -0.683594355488E+03    0.10408E-02   -0.17610E-02 25424   0.901E-01    0.341E-01
DAV:  19    -0.683593889784E+03    0.46570E-03   -0.42371E-03 22968   0.604E-01    0.139E-01
DAV:  20    -0.683594396993E+03   -0.50721E-03   -0.29444E-03 23392   0.344E-01    0.184E-01
DAV:  21    -0.683594091022E+03    0.30597E-03   -0.38243E-04 24504   0.190E-01    0.107E-01
DAV:  22    -0.683593876814E+03    0.21421E-03   -0.22795E-04 23392   0.142E-01    0.351E-02
DAV:  23    -0.683593860476E+03    0.16338E-04   -0.96532E-05 24136   0.497E-02    0.202E-02
DAV:  24    -0.683593862557E+03   -0.20808E-05   -0.42914E-06  8472   0.219E-02
   1 F= -.68359386E+03 E0= -.68359386E+03  d E =-.468477E-20  mag=    15.9999
```

```
  FREE ENERGIE OF THE ION-ELECTRON SYSTEM (eV)
  ---------------------------------------------------
  free  energy   TOTEN  =      -683.59386256 eV

  energy  without entropy=     -683.59386256  energy(sigma->0) =     -683.59386256
 POSITION                                       TOTAL-FORCE (eV/Angst)
 -----------------------------------------------------------------------------------
     -1.04954      5.52553      5.30544        -0.010931     -0.008364     -0.009762
    -11.44949      0.62276      5.23400        -0.000064     -0.001999      0.001451
     -6.24951      5.52553      5.26972         0.005772      0.007357      0.005717
     -6.24951      0.62276      5.26972        -0.004954      0.002832     -0.005959
      1.48128      5.52553      0.63357        -0.002936     -0.000233     -0.003917
     -8.91867      0.62276      0.56212         0.006812      0.005481      0.002368
     -3.71870      5.52553      0.59784         0.014396      0.003810      0.003856
     -3.71870      0.62276      0.59784        -0.003012     -0.001519     -0.003664
     -0.07753      7.97691      6.40997         0.336976     -0.139958      0.141154
    -10.47748      3.07415      6.33853         0.000576     -0.001003      0.001858
     -5.27750      7.97691      6.37425        -0.026038      0.004678     -0.002060
     -5.27750      3.07415      6.37425        -0.002441      0.002184      0.001544
      2.45329      7.97691      1.73809        -0.003825      0.000630      0.003819
     -7.94666      3.07415      1.66665        -0.001903      0.001101      0.002448
     -2.74669      7.97691      1.70237        -0.002434      0.000131     -0.000881
     -2.74669      3.07415      1.70237        -0.000943      0.000401      0.002264
     -1.34293      9.18276      8.74591         0.001940      0.005985      0.009221
    -11.74288      4.28000      8.67446        -0.003805     -0.003402      0.005049
     -6.54291      9.18276      8.71018        -0.014713     -0.009838     -0.006265
     -6.54291      4.28000      8.71018        -0.008570      0.001526     -0.002348
      1.18788      9.18276      4.07403         0.010660      0.002467      0.007505
     -9.21207      4.28000      4.00259         0.003130      0.004052      0.005971
     -4.01209      9.18276      4.03831        -0.006487     -0.001553     -0.000228
     -4.01209      4.28000      4.03831        -0.006540     -0.002819      0.000016
     -2.31495      6.73138      7.64138        -0.021914      0.003460     -0.006177
    -12.71490      1.82862      7.56994         0.004542     -0.002231     -0.002203
     -7.51492      6.73138      7.60566         0.374024     -0.158240      0.154464
     -7.51492      1.82862      7.60566         0.001549      0.000912     -0.002523
      0.21587      6.73138      2.96950         0.001394     -0.001104     -0.004999
    -10.18408      1.82862      2.89806         0.002037     -0.000093     -0.001652
     -4.98411      6.73138      2.93378         0.000142     -0.000590     -0.000266
     -4.98411      1.82862      2.93378         0.002961     -0.000832     -0.001831
     -9.91498      5.80155      7.64069         0.049683      0.032624      0.013852
     -9.91498      0.89879      7.64069        -0.008410     -0.003770      0.009594
     -4.71500      5.80155      7.67641        -0.014777     -0.003973      0.008886
     -4.71500      0.89879      7.67641        -0.001637      0.007032      0.005447
     -7.38416      5.80155      2.96881        -0.008299     -0.004852      0.013463
     -7.38416      0.89879      2.96881        -0.005925      0.001164      0.005182
     -2.18419      5.80155      3.00453        -0.005387     -0.000070      0.004208
     -2.18419      0.89879      3.00453        -0.009066     -0.006593      0.015410
     -4.14285      8.25294      8.67516         0.001685      0.000141     -0.005683
     -4.14285      3.35017      8.67516         0.003514      0.001713     -0.006513
     -9.34283      8.25294      8.63943         0.039165     -0.003735     -0.022592
     -9.34283      3.35017      8.63943         0.008765     -0.007571     -0.009607
     -1.61204      8.25294      4.00328         0.004425     -0.002610     -0.016747
     -1.61204      3.35017      4.00328         0.006541     -0.004785     -0.010051
     -6.81201      8.25294      3.96756         0.003204      0.001560      0.001644
     -6.81201      3.35017      3.96756         0.003528      0.003942     -0.003553
     -2.87744      8.90674      6.33922        -0.002109     -0.001021     -0.006697
     -2.87744      4.00397      6.33922         0.004232     -0.000678     -0.006105
     -8.07742      8.90674      6.30350         0.063111      0.039191     -0.003499
     -8.07742      4.00397      6.30350         0.011013      0.010008     -0.010146
     -0.34663      8.90674      1.66734         0.007210      0.002968     -0.011482
     -0.34663      4.00397      1.66734         0.006724      0.004238     -0.010538
     -5.54660      8.90674      1.63162         0.004299     -0.001806     -0.002191
     -5.54660      4.00397      1.63162         0.003480     -0.003727     -0.000062
     -8.64957      6.45536      5.30475         0.026749     -0.000458     -0.006175
     -8.64957      1.55259      5.30475        -0.008252      0.004648      0.009040
     -3.44960      6.45536      5.34047        -0.010128      0.003200      0.010017
     -3.44960      1.55259      5.34047        -0.003098     -0.004449      0.006053
     -6.11876      6.45536      0.63287        -0.008668      0.004620      0.017241
     -6.11876      1.55259      0.63287        -0.005259     -0.001840      0.005546
     -0.91878      6.45536      0.66859        -0.007404      0.000396     -0.001214
     -0.91878      1.55259      0.66859        -0.008347      0.007061      0.012130
     -8.97620      7.35415      6.97223        -0.906453      0.224225     -0.195224
     -8.99620      2.45138      6.97209        -0.003042     -0.003851      0.005042
     -3.79622      7.35415      7.00781         0.062328     -0.001317      0.001276
     -3.79622      2.45138      7.00781        -0.003033     -0.003963      0.005003
     -6.46538      7.35415      2.30022         0.007319      0.001296     -0.021790
     -6.46538      2.45138      2.30022         0.002852     -0.001216     -0.000962
     -1.26541      7.35415      2.33594        -0.004342      0.006023      0.023445
     -1.26541      2.45138      2.33594         0.002824     -0.001348     -0.000924
      0.00000      0.00000      0.00000        -0.005934     -0.031685     -0.028763
     -5.19998      4.90276     -0.03572        -0.005951      0.024703     -0.050778
     -5.19998      0.00000     -0.03572         0.020127      0.012607      0.010924
      0.00000      4.90276      0.00000         0.019990     -0.008662      0.011348
     -2.53082      0.00000      4.67188        -0.006210      0.024767     -0.050643
     -7.73079      4.90276      4.63615        -0.006371     -0.031233     -0.028736
     -7.73079      0.00000      4.63615         0.020026     -0.008497      0.011223
     -2.53082      4.90276      4.67188         0.019907      0.012356      0.010726
 -----------------------------------------------------------------------------------
    total drift:                                0.001605     -0.001754      0.000402
```

## Frequencies at the wave vectors that the supercell holds, in THz

(0.500, 0.000, 0.000): 1.90 1.90 3.42 3.42 3.94 3.94 4.66 4.66 4.94 4.94 5.66 5.66 6.88 6.88 8.89 8.89 9.01 9.01 11.10 11.10 11.78 11.78 14.80 14.80 17.66 17.66 20.89 20.89 23.54 23.54

(0.500, 0.000, 0.500): 2.10 2.10 3.27 3.27 3.50 3.50 4.03 4.03 5.04 5.04 5.82 5.82 6.46 6.46 7.38 7.38 9.11 9.11 10.24 10.24 13.90 13.90 14.51 14.51 16.76 16.76 20.80 20.80 23.47 23.47

(−0.250, 0.500, 0.000): 2.12 2.49 2.69 3.27 3.78 4.19 4.34 4.63 4.89 5.30 5.49 5.78 6.75 7.47 7.99 8.42 8.96 9.02 10.45 10.48 12.69 13.16 14.17 15.14 15.50 17.07 20.92 20.93 23.15 25.46

(−0.250, 0.500, 0.500): 2.30 2.30 3.26 3.26 3.99 3.99 4.19 4.19 5.38 5.38 5.87 5.87 6.45 6.45 7.59 7.59 9.27 9.27 10.46 10.46 13.31 13.31 14.37 14.37 16.94 16.94 20.87 20.87 24.13 24.13

(0.000, 0.000, 0.500): 2.37 2.37 3.49 3.49 3.79 3.79 4.34 4.34 5.41 5.41 6.42 6.42 6.79 6.79 8.17 8.17 9.17 9.17 11.14 11.14 11.82 11.82 14.83 14.83 17.53 17.53 20.94 20.94 23.61 23.61
